# Ion migration: MnSnOF6, polymorph S9

The nominal charges in MnSnOF6 are Mn +4, Sn +4, O -2 and F -1.

Barrier for an F vacancy to cross polymorph S9 over F's own sites only, by nudged elastic bands in the learned potential,
  which was given the vacancy's nominal charge (288 sites; 4 of 9 bands converged); each is a saddle above the lowest vacancy, and ± is the change in the limiting hop's own barrier in a larger box,
  though a way in more directions may need an earlier row's hop too, and share its error; indices refer to the smallest cell (a, b, c = 8.10, 8.11, 8.11 Å; α, β, γ = 90°, 90°, 90°), whose axes needn't be the conventional cell's
crosses                 barrier (eV)
along [0 1 1]           1.53 (no result in a larger box)
in a further direction  not known: the bands that would join the sites did not converge

Elements whose vacancies were not tried
O, Mn, Sn

Configurations for which the potential warned that its answers are less reliable, which the errors here leave out
in              share (%)
the bands of F  2

Not in the ±: the barriers to crossing for F may be far too high, and the easiest direction and ion may be others, since the search tried few hops beyond the shortest and left out the bands that did not converge, and a missing hop can open an easier way.

Wall time and hardware
Nudged elastic bands of F in the learned potential, 287 to 647 atoms, 91011 configurations: 204 s on one NVIDIA H100 shared with up to 1 other run
